# Thermal expansion and heat capacity: Ra2HoIn2I13, polymorph F1

The nominal charges in Ra2HoIn2I13 are Ra +2, Ho +3, In +3 and I -1.

The potential here is PET-MAD (pet-mad-s v1.6.0), an open one that learned r²SCAN and covers these elements. It has no spin–orbit coupling, and no bar covers that. Ra is given a mass of 226.03, and the heat and damage of radioactive decay are left out.

Polymorph F1's values are those of ordering F1-1 (P1, 36 atoms) alone. It stands for 100% of the weight at 300 K, which is its own and that of any other orderings that weren't calculated and are assigned to it. It is periodic, so disorder among the sites isn't included.

## Polymorph F1

The ordering (P1, 36 atoms) was taken from DFT and relaxed again in PET-MAD, since phonons need a structure at rest in the forces that are used. Its volume went from 47.152 to 50.532 Å³ per atom, a change of 7.2%, and the furthest that an atom moved within the cell was 0.711 Å. The conventional cell is then a = 12.026, b = 11.591 and c = 14.436 Å, with α = 104.5°, β = 99.6° and γ = 105.4°.

The force constants come from moving each of the 36 atoms of the primitive cell by ±0.02 Å along three axes, in a supercell of 144 atoms whose shortest repeat is 18.8 Å. On a mesh of 8×8×6 wave vectors, which avoids Γ, the frequencies reach 6.33 THz and average 2.09 THz. The lowest is 0.04 THz, so none is imaginary.

The harmonic modes give the following.

| T (K) | Heat capacity at a fixed cell (J/(K mol of atoms)) | Vibrational entropy (J/(K mol of atoms)) |
| --- | --- | --- |
| 50 | 17.98 | 18.11 |
| 100 | 22.35 | 32.25 |
| 150 | 23.66 | 41.60 |
| 200 | 24.18 | 48.49 |
| 250 | 24.44 | 53.92 |
| 300 | 24.59 | 58.39 |
| 350 | 24.67 | 62.19 |
| 400 | 24.73 | 65.49 |
| 450 | 24.77 | 68.40 |
| 500 | 24.80 | 71.01 |
| 600 | 24.84 | 75.54 |
| 700 | 24.86 | 79.37 |
| 800 | 24.88 | 82.69 |
| 900 | 24.89 | 85.62 |
| 1000 | 24.89 | 88.24 |

As a test, six supercells were drawn from the harmonic phonons' own distribution of displacements, with zero-point motion. This is the rms force that the harmonic constants miss in them, as a share of the whole, at the first of 100, 300 and 600 K where it passes 40%. A large share need not shift an element's mean frequency much.

| T (K) | All atoms of F1 | In | I | Ho | Ra |
| --- | --- | --- | --- | --- | --- |
| 300 | 38% | 34% | 39% | 34% | 45% |
| 600 | 57% | 49% | 58% | 42% | 69% |

Polymorph F1's thermal expansion couldn't be calculated. To first order, warming to 300 K would strain it by −0.1% in the mean and 4.7% along one direction, and that theory is used only up to 1.7% and 3%. On the 8×8×6 mesh that gives the expansion, which can miss softer modes between its points, its lowest interpolated branch reaches 0.04 THz, and so soft a branch can make the strains from warming far too large. For these phonons DFT's structure of F1 was relaxed afresh in PET-MAD, which changed it by 7.2% in volume and up to 0.71 Å in an atom's place. The phonons are those of the result, which can differ from the search's structure too. In F1 57% of the rms force at 600 K isn't harmonic, so its values at that temperature and above are rough. For Ra in F1 45% of the rms force isn't harmonic at 300 K, so that element's motion is rough from there. No separate long-range electric term is added to the phonons, so the splitting of longitudinal from transverse optical modes is missing at Γ and rough near it. Values above room temperature assume that the phase survives.


Relaxed in PET-MAD, F1 has the same structure as S18, with no atom over 0.01 Å from its counterpart. So these values are that one
  structure's, and can't tell those polymorphs apart.